# Thermal conductivity of the lattice: Ho2Re3H18, polymorph S5

The nominal charges in Ho2Re3H18 are Ho +3, Re +4 and H -1.

Thermal conductivity of the lattice of polymorph S5, from three-phonon and isotope scattering in the learned potential (phono3py, relaxation times, with the terms between branches)
| T (K) | Mean over directions (W/(m K)) | Share from coherence between branches |
| --- | --- | --- |
| 100 | 3.07 | 3% |
| 200 | 1.53 | 14% |
| 300 | 1.18 | 31% |
| 600 | 1.06 | 65% |
| 900 | 1.10 | 78% |

At 300 K, in W/(m K)
| Mean | Error bar | Along a | Along b | Along c | Mean with 30 nm grains |
| --- | --- | --- | --- | --- | --- |
| 1.2 | ±0.5 | 1.40 | 1.14 | 1.02 | 0.928 |

Sources of the error bar of S5, added in quadrature
| Source | Arithmetic | Change (W/(m K)) |
| --- | --- | --- |
| Mesh, carried on to an endless one | (1.177 − 1.062)/(∛(84/45) − 1) | 0.497 |
| Range of the constants | 1.100 − 1.062 | 0.038 |

Diffusivity κ/C and effusivity √(κC) of S5, from the mean conductivity and the harmonic heat capacity
| T (K) | κ (W/(m K)) | C (MJ/(m³ K)) | Diffusivity (mm²/s) | Effusivity (W √s/(m² K)) |
| --- | --- | --- | --- | --- |
| 100 | 3.07 | 1.05 | 2.92 | 1800 |
| 300 | 1.18 | 2.28 | 0.517 | 1640 |
| 600 | 1.06 | 3.69 | 0.287 | 1980 |

The modes of S5 at 300 K, with medians weighted by the heat carried as particles
| Median frequency (THz) | Speed (km/s) | Lifetime (ps) | Mean free path (nm) |
| --- | --- | --- | --- |
| 1.2 | 1.70 | 7.1 | 12 |

Anharmonicity of S5
| T (K) | Width ÷ frequency, capped at 100%, mean by heat capacity | Heat capacity in overdamped modes | Anharmonic share of the rms force |
| --- | --- | --- | --- |
| 100 | 0.6% | 0.0% | 36% |
| 300 | 4.8% | 0.0% | 37% |
| 600 | 11.2% | 0.0% | 43% |

Limits and warnings
The bar is the mean's alone, and covers the mesh and the range of the third-order constants, but those constants weren't tested against DFT for S5. It doesn't cover the harmonic supercell's size, four-phonon scattering, the shift of frequencies with temperature or defects, which may matter more.
In S5 43% of the rms force at 600 K isn't harmonic, so its values at that temperature and above are rough.
For Ho in S5 45% of the rms force isn't harmonic at 100 K, so that element's motion is rough from there.
No separate long-range electric term is added to the phonons, so the splitting of longitudinal from transverse optical modes is missing at Γ and rough near it.
The values are for a perfect crystal, and assume that the phase survives at each temperature.

Wall time and hardware
The test of anharmonicity, the third-order constants and phono3py's three runs, in the learned potential, for S5 (46 atoms in the cell): 1,289 s on one H100 and 20 CPU cores, both shared with up to five other calculations.


